# Phonons of LiInI4 in DFT: LiInAgAuI6

Calculated with VASP (r²SCAN+rVV10) and phonopy.

## The displacements

| Run | Atom | Displacement (Å) | Energy above the undisplaced cell (meV) | Restoring force over displacement (eV/Å²) | Electronic steps |
| --- | --- | --- | --- | --- | --- |
| 1 | Li 1 | −0.0084 −0.0084 −0.0161 | 0.95 | 2.301 | 12 |
| 2 | In 5 | −0.0084 −0.0084 −0.0161 | 2.17 | 8.576 | 13 |
| 3 | I 9 | −0.0141 −0.0141 0.0000 | 0.88 | 2.080 | 10 |
| 4 | I 9 | −0.0141 0.0141 0.0000 | 1.65 | 5.075 | 10 |
| 5 | I 9 | 0.0000 0.0000 −0.0200 | 1.02 | 3.175 | 10 |
| 6 | Li 1 | 0.0084 0.0084 0.0161 | 0.98 | 1.844 | 10 |
| 7 | In 5 | 0.0084 0.0084 0.0161 | 2.11 | 8.175 | 12 |
| 8 | I 9 | 0.0141 0.0141 0.0000 | 0.88 | 2.021 | 12 |
| 9 | I 9 | 0.0141 −0.0141 0.0000 | 1.36 | 5.400 | 10 |
| 10 | I 9 | 0.0000 0.0000 0.0200 | 1.16 | 3.117 | 12 |

## The run that the report quotes

```
DAV:   7    -0.515402992039E+03    0.58771E-04   -0.12870E-04  3552   0.115E-01    0.479E-02
DAV:   8    -0.515403000068E+03   -0.80288E-05   -0.50289E-06  1952   0.313E-02    0.255E-02
DAV:   9    -0.515403014049E+03   -0.13981E-04   -0.26802E-06  1712   0.207E-02    0.421E-03
DAV:  10    -0.515403011684E+03    0.23655E-05   -0.70759E-07  1472   0.217E-02    0.251E-03
DAV:  11    -0.515403012573E+03   -0.88909E-06   -0.58369E-07  1472   0.149E-02    0.113E-03
DAV:  12    -0.515403013921E+03   -0.13479E-05   -0.56081E-07  1448   0.172E-02    0.591E-04
DAV:  13    -0.515403013698E+03    0.22337E-06   -0.46745E-07  1352   0.137E-02
   1 F= -.51540301E+03 E0= -.51540301E+03  d E =-.979560E-21
```

```
  FREE ENERGIE OF THE ION-ELECTRON SYSTEM (eV)
  ---------------------------------------------------
  free  energy   TOTEN  =      -515.40301370 eV

  energy  without entropy=     -515.40301370  energy(sigma->0) =     -515.40301370
 POSITION                                       TOTAL-FORCE (eV/Angst)
 -----------------------------------------------------------------------------------
      0.00000      0.00000      0.00000         0.005179     -0.005582     -0.006018
     -6.30984      0.00000      0.00000         0.000550      0.001129     -0.000032
      0.00000      0.00000     -6.05811         0.003506      0.003267     -0.002633
     -6.30984      0.00000     -6.05811        -0.001118     -0.003326     -0.003551
     -6.31823     -3.16331     -9.10326         0.079353      0.068835      0.135853
     -6.30984      3.15492     -9.08716        -0.002127     -0.001843      0.003162
     -9.46476      0.00000     -3.02905        -0.001213     -0.001578     -0.005230
     -3.15492      0.00000     -3.02905        -0.000777     -0.000784     -0.005360
     -4.69448     -4.65172     -1.47653         0.002248     -0.004905      0.000468
     -4.69448      1.65812     -1.47653         0.003384     -0.005106      0.000542
     -7.92521      4.65172     -1.47653        -0.001770      0.006788      0.001384
     -7.92521     -1.65812     -1.47653        -0.002054      0.005792     -0.000999
    -10.96156      1.61536     -7.53464        -0.042161      0.030589     -0.033604
     -4.65172      1.61536     -7.53464        -0.005256      0.005011     -0.002550
     -4.69448     -1.65812     -4.58158         0.005095      0.006894      0.002963
     -4.69448      4.65172     -4.58158         0.004494      0.006101      0.004579
     -7.92521      1.65812     -4.58158        -0.004604     -0.006309      0.003585
     -7.92521     -4.65172     -4.58158        -0.004817     -0.006703      0.002598
     -4.65172     -1.61536    -10.63968        -0.011424     -0.006828      0.000034
    -10.96156     -1.61536    -10.63968        -0.006157     -0.001605      0.000203
     -7.96796      1.61536    -10.63968         0.006666      0.003641      0.000854
     -1.65812      1.61536    -10.63968        -0.066945     -0.058030     -0.061474
     -1.65812     -1.61536     -7.53464         0.005890     -0.004000     -0.002889
     -7.96796     -1.61536     -7.53464         0.034058     -0.031452     -0.031886
 -----------------------------------------------------------------------------------
    total drift:                               -0.000469      0.003050     -0.000334
```

## Frequencies at the wave vectors that the supercell holds, in THz

(0.500, 0.500, 0.000): 0.71 0.76 0.81 0.81 0.89 0.89 0.94 0.95 0.95 1.04 1.15 1.15 1.24 1.41 1.41 1.58 1.90 1.90 2.06 2.11 2.16 2.60 3.97 3.97 5.25 5.30 5.30 5.37 5.54 5.64 8.25 8.28 8.93 8.93 9.15 9.15

Further known sources of error: the phonons' missing dipole–dipole term.
